# A search for the first reaction for CrCl3: NaCr3Cl8O

Its self-consistent runs, the preliminary ones and those for corrections included. Energies and band edges depend on the cutoff and k-points, and different programs and functionals share no zero
| Program | Functional | Cutoff (eV) | Cell | Å³/atom | k-points | Energy (eV) | Pressure (GPa) | Largest force (eV/Å) |
| --- | --- | --- | --- | --- | --- | --- | --- | --- |
| VASP | r2scan+rvv10 (spin) | 500 | Cr2Cl4 | 23.985 | 14 | −64.42566 |  | 0.0244 |
| VASP | r2scan+rvv10 (spin) | 600 | Cr2Cl4 | 22.356 | 10 | −64.52036 | −0.052 | 0.0100 |
| VASP | r2scan+rvv10 (spin) | 600 | Cr2Cl4 | 22.311 | 16 | −64.51986 | 0.019 | 0.0035 |
| VASP | r2scan+rvv10 (spin) | 600 | Cr2Cl4 | 22.311 | 48 | −64.52007 | 0.162 | 0.0031 |
| VASP | r2scan+rvv10 (spin) | 500 | Cr2Cl4 | 22.311 | 18 | −64.46216 |  | 0.0766 |
| VASP | r2scan+rvv10 (spin) | 500 | Cr2Cl4 | 22.311 | 18 | −64.47872 |  | 0.0016 |
| VASP | r2scan+rvv10 (spin) | 500 | Cr4Cl8 | 22.311 | 16 | −128.99126 |  | 0.0086 |
| VASP | r2scan+rvv10 (spin) | 500 | Cr2Cl4 | 22.311 | 22 | −64.47817 |  | 0.0015 |
| VASP | r2scan+rvv10 (spin) | 500 | Cr4Cl8 | 22.311 | 16 | −128.93987 |  | 0.1030 |
| VASP | r2scan+rvv10 (spin) | 500 | Cr2Cl4 | 22.311 | 23 | −64.47872 |  | 0.0015 |
| VASP | r2scan+rvv10 (spin) | 500 | Cr4Cl8 | 22.311 | 12 | −128.99310 |  | 0.0313 |
| VASP | r2scan+rvv10 (spin) | 500 | Cr2Cl4 | 22.311 | 20 | −64.47819 |  | 0.0014 |
| VASP | r2scan+rvv10 (spin) | 500 | Cr4Cl8 | 22.311 | 12 | −128.99681 |  | 0.0713 |
| VASP | r2scan+rvv10 (spin) | 600 | Cr4Cl8 | 22.123 | 7 | −129.08954 | 0.023 | 0.0050 |
| VASP | r2scan+rvv10 (spin) | 500 | Cr6Cl24 | 28.612 | 4 | −270.89770 |  | 0.2077 |
| VASP | r2scan+rvv10 (spin) | 600 | Cr6Cl24 | 22.061 | 4 | −272.15360 | −0.044 | 0.0146 |
| VASP | r2scan+rvv10 (spin) | 600 | Cr6Cl24 | 21.981 | 6 | −272.16297 | 0.005 | 0.0038 |
| VASP | r2scan+rvv10 | 500 | Cr6Cl24 | 21.981 | 8 | −262.85826 |  | 0.9092 |
| VASP | r2scan+rvv10 (spin) | 500 | Cr6Cl24 | 21.981 | 8 | −272.01097 |  | 0.0384 |
| VASP | r2scan+rvv10 (spin) | 500 | Cr6Cl24 | 21.981 | 8 | −271.79796 |  | 0.0714 |
| VASP | r2scan+rvv10 (spin) | 500 | Cr6Cl24 | 21.981 | 12 | −271.62803 |  | 0.4504 |
| VASP | r2scan+rvv10 (spin) | 500 | Cr6Cl24 | 21.981 | 12 | −271.64091 |  | 0.4256 |
| VASP | r2scan+rvv10 (spin) | 600 | Cr6Cl24 | 21.981 | 16 | −272.16470 | 0.148 | 0.0145 |
| VASP | r2scan+rvv10 (spin) | 500 | Cr6Cl24 | 28.612 | 6 | −270.89789 |  | 0.2071 |
| VASP | r2scan+rvv10 (spin) | 500 | Cr6Cl24 | 28.612 | 6 | −270.81281 |  | 0.2779 |
| VASP | r2scan+rvv10 (spin) | 500 | Cr6Cl24 | 28.612 | 9 | −270.86485 |  | 0.2515 |
| VASP | r2scan+rvv10 (spin) | 500 | Na6O6 | 12.106 | 9 | −69.33979 |  | 0.1087 |
| VASP | r2scan+rvv10 | 600 | Na6O6 | 11.862 | 9 | −69.35434 | 0.029 | 0.0056 |
| VASP | r2scan+rvv10 | 600 | Na6O6 | 11.862 | 20 | −69.35501 | 0.167 | 0.0056 |
| VASP | r2scan+rvv10 (spin) | 500 | Na6O2 | 27.965 | 6 | −38.28036 |  | 0.0752 |
| VASP | r2scan+rvv10 | 600 | Na6O2 | 27.648 | 12 | −38.26115 | −0.012 | 0.0017 |
| VASP | r2scan+rvv10 | 600 | Na6O2 | 27.648 | 32 | −38.24437 | 0.026 | 0.0094 |
| VASP | r2scan+rvv10 (spin) | 500 | Na2O1 | 13.767 | 10 | −16.54426 |  | 0.0000 |
| VASP | r2scan+rvv10 | 600 | Na2O1 | 13.576 | 8 | −16.54384 | −0.016 | 0.0000 |
| VASP | r2scan+rvv10 | 600 | Na2O1 | 13.576 | 29 | −16.54560 | 0.182 | 0.0000 |
| VASP | r2scan+rvv10 (spin) | 500 | Na4O2 | 16.299 | 16 | −32.60955 |  | 0.0236 |
| VASP | r2scan+rvv10 | 600 | Na4O2 | 16.095 | 12 | −32.61431 | −0.064 | 0.0062 |
| VASP | r2scan+rvv10 | 600 | Na4O2 | 16.095 | 45 | −32.61647 | 0.096 | 0.0082 |
| VASP | r2scan+rvv10 (spin) | 500 | Na4O2 | 16.306 | 20 | −32.60915 |  | 0.0135 |
| VASP | r2scan+rvv10 | 600 | Na4O2 | 16.077 | 14 | −32.61428 | 0.004 | 0.0015 |
| VASP | r2scan+rvv10 | 600 | Na4O2 | 16.077 | 45 | −32.61688 | 0.153 | 0.0011 |
| VASP | r2scan+rvv10 (spin) | 500 | Na1Cl1 | 21.943 | 10 | −13.30872 |  | 0.0000 |
| VASP | r2scan+rvv10 | 600 | Na1Cl1 | 21.407 | 8 | −13.31157 | 0.001 | 0.0000 |
| VASP | r2scan+rvv10 | 600 | Na1Cl1 | 21.407 | 22 | −13.31332 | 0.087 | 0.0000 |
| VASP | r2scan+rvv10 (spin) | 500 | Cr4O6 | 9.773 | 13 | −125.14555 |  | 0.0436 |
| VASP | r2scan+rvv10 (spin) | 600 | Cr4O6 | 9.686 | 10 | −125.20748 | 0.102 | 0.0005 |
| VASP | r2scan+rvv10 | 500 | Cr4O6 | 9.686 | 13 | −117.00098 |  | 1.2994 |
| VASP | r2scan+rvv10 (spin) | 500 | Cr4O6 | 9.686 | 13 | −125.14691 |  | 0.0029 |
| VASP | r2scan+rvv10 (spin) | 500 | Cr4O6 | 9.686 | 13 | −125.13954 |  | 0.4577 |
| VASP | r2scan+rvv10 (spin) | 500 | Cr4O6 | 9.686 | 13 | −125.25606 |  | 0.2017 |
| VASP | r2scan+rvv10 (spin) | 500 | Cr4O6 | 9.686 | 13 | −125.39213 |  | 0.3998 |
| VASP | r2scan+rvv10 (spin) | 500 | Cr8O12 | 9.686 | 16 | −250.62409 |  | 0.5019 |
| VASP | r2scan+rvv10 (spin) | 600 | Cr4O6 | 9.569 | 10 | −125.51719 | 0.011 | 0.0075 |
| VASP | r2scan+rvv10 (spin) | 600 | Cr8O12 | 9.587 | 8 | −250.88161 | 0.012 | 0.0080 |
| VASP | r2scan+rvv10 (spin) | 500 | Cr2Cl6 | 23.791 | 10 | −79.95654 |  | 0.0726 |
| VASP | r2scan+rvv10 (spin) | 600 | Cr2Cl6 | 22.180 | 10 | −80.05294 | 0.008 | 0.0050 |
| VASP | r2scan+rvv10 | 500 | Cr2Cl6 | 22.180 | 10 | −74.76013 |  | 0.4716 |
| VASP | r2scan+rvv10 (spin) | 500 | Cr2Cl6 | 22.180 | 10 | −80.00566 |  | 0.0052 |
| VASP | r2scan+rvv10 (spin) | 500 | Cr2Cl6 | 22.180 | 10 | −79.98527 |  | 0.0255 |
| VASP | r2scan+rvv10 (spin) | 500 | Cr4Cl12 | 22.180 | 6 | −159.99714 |  | 0.0337 |
| VASP | r2scan+rvv10 (spin) | 500 | Cr2Cl6 | 22.180 | 11 | −80.00527 |  | 0.0060 |
| VASP | r2scan+rvv10 (spin) | 500 | Cr4Cl12 | 22.180 | 6 | −159.97905 |  | 0.0305 |
| VASP | r2scan+rvv10 (spin) | 500 | Cr4Cl12 | 22.180 | 6 | −160.00964 |  | 0.0102 |
| VASP | r2scan+rvv10 (spin) | 600 | Cr2Cl6 | 22.180 | 39 | −80.05272 | 0.092 | 0.0057 |
